# Thermal conductivity of the lattice: Zn4HI7, polymorph S14

The nominal charges in Zn4HI7 are Zn +2, H -1 and I -1.

Thermal conductivity of the lattice of polymorph S14, from three-phonon and isotope scattering in the learned potential (phono3py, relaxation times, with the terms between branches)
| T (K) | Mean over directions (W/(m K)) | Share from coherence between branches |
| --- | --- | --- |
| 100 | 1.62 | 4% |
| 200 | 0.866 | 11% |
| 300 | 0.631 | 19% |
| 600 | 0.406 | 37% |
| 900 | 0.334 | 48% |

At 300 K, in W/(m K)
| Mean | Error bar | Along a | Along b | Along c | Mean with 30 nm grains |
| --- | --- | --- | --- | --- | --- |
| 0.63 | ±0.13 | 0.664 | 0.380 | 0.866 | 0.453 |

Sources of the error bar of S14, added in quadrature
| Source | Arithmetic | Change (W/(m K)) |
| --- | --- | --- |
| Mesh, carried on to an endless one | (0.631 − 0.584)/(∛(288/108) − 1) | 0.122 |
| Range of the constants | 0.535 − 0.584 | −0.049 |

Diffusivity κ/C and effusivity √(κC) of S14, from the mean conductivity and the harmonic heat capacity
| T (K) | κ (W/(m K)) | C (MJ/(m³ K)) | Diffusivity (mm²/s) | Effusivity (W √s/(m² K)) |
| --- | --- | --- | --- | --- |
| 100 | 1.62 | 0.927 | 1.75 | 1220 |
| 300 | 0.631 | 1.14 | 0.554 | 850 |
| 600 | 0.406 | 1.19 | 0.341 | 700 |

The modes of S14 at 300 K, with medians weighted by the heat carried as particles
| Median frequency (THz) | Speed (km/s) | Lifetime (ps) | Mean free path (nm) |
| --- | --- | --- | --- |
| 0.7 | 1.02 | 13 | 14 |

Anharmonicity of S14
| T (K) | Width ÷ frequency, capped at 100%, mean by heat capacity | Heat capacity in overdamped modes | Anharmonic share of the rms force |
| --- | --- | --- | --- |
| 100 | 0.5% | 0.0% | 31% |
| 300 | 1.7% | 0.0% | 35% |
| 600 | 3.3% | 0.0% | 42% |

Limits and warnings
The bar is the mean's alone, and covers the mesh and the range of the third-order constants, but those constants weren't tested against DFT for S14. It doesn't cover the harmonic supercell's size, four-phonon scattering, the shift of frequencies with temperature or defects, which may matter more. The values along a, b and c understate the anisotropy: on the same mesh the principal values of S14 at 300 K are 0.278, 0.659 and 0.955 W/(m K).
With the force constants interpolated between the supercell's own wave vectors, S14 has imaginary modes down to 0.05i THz, which are left out of any sum that meets them. They may be artefacts of that interpolation.
In S14 42% of the rms force at 600 K isn't harmonic, so its values at that temperature and above are rough.
No separate long-range electric term is added to the phonons, so the splitting of longitudinal from transverse optical modes is missing at Γ and rough near it.
The values are for a perfect crystal, and assume that the phase survives at each temperature.

Wall time and hardware
The test of anharmonicity, the third-order constants and phono3py's three runs, in the learned potential, for S14 (24 atoms in the cell): 714 s on one H100 and 20 CPU cores, both shared with up to five other calculations.


